# Powder patterns and thermal motion: LiAgH2O2, polymorph S3

DFT here is VASP in r²SCAN+rVV10.

The nominal charges in LiAgH2O2 are Li +1, Ag +1, H +1 and O -2.

Conventional cell of polymorph S3 at 300 K, from DFT's static cell and the learned potential's expansion by zero-point and thermal motion together
| Space group | a (Å) | b | c | α (°) | β | γ |
| --- | --- | --- | --- | --- | --- | --- |
| P2_1/c | 7.112 | 6.065 | 5.671 | 90.0 | 105.8 | 90.0 |

Its highest X-ray peaks from 2θ = 3.1° to 70°, simulated for a wavelength of 1.5406 Å and lines 0.12° wide, each given by the reflection that adds the most at its top, and how far the learned potential's own cell would shift that
| h k l | d (Å) | 2θ (°) | Peak's height (highest = 100) | Shift in 2θ (°) |
| --- | --- | --- | --- | --- |
| 1 0 0 | 6.842 | 12.93 | 100 | 0.08 |
| 2 0 0 | 3.421 | 26.02 | 14 | 0.16 |
| 1 0 −2 | 2.811 | 31.80 | 22 | −0.66 |
| 0 0 2 | 2.728 | 32.80 | 18 | −0.70 |
| 0 2 1 | 2.651 | 33.79 | 43 | −0.32 |
| 1 2 −1 | 2.590 | 34.61 | 25 | −0.27 |

Mean square displacements in S3 at 300 K, in the learned potential (Å²)
| H | Li | O | Ag |
| --- | --- | --- | --- |
| 0.0338 | 0.0174 | 0.0163 | 0.0166 |

Limits and warnings
Texture, absorption, anomalous scattering and diffuse scattering are left out.
In S3 49% of the rms force at 100 K isn't harmonic, so its values at that temperature and above are rough.
No separate long-range electric term is added to the phonons, so the splitting of longitudinal from transverse optical modes is missing at Γ and rough near it.
Ordinary hydrogen gives neutrons a large incoherent background, and the deuteride's strengths would differ.
